# The removal of an element for F1-1: K2TlAgHg2Sb6O18

Its self-consistent runs, the preliminary ones and those for corrections included. Energies and band edges depend on the cutoff and k-points, and different programs and functionals share no zero
| Program | Functional | Cutoff (eV) | Cell | Å³/atom | k-points | Energy (eV) | Pressure (GPa) | Largest force (eV/Å) |
| --- | --- | --- | --- | --- | --- | --- | --- | --- |
| VASP | r2scan+rvv10 (spin) | 500 | Tl2Ag2Hg4Sb12O36 | 14.688 | 6 | −919.48287 |  | 0.2029 |
| VASP | r2scan+rvv10 | 600 | Tl2Ag2Hg4Sb12O36 | 14.532 | 10 | −919.65148 | −0.049 | 0.0128 |
| VASP | r2scan+rvv10 | 600 | Tl2Ag2Hg4Sb12O36 | 14.531 | 10 | −919.65193 | −0.046 | 0.0086 |
| VASP | r2scan+rvv10 | 600 | Tl2Ag2Hg4Sb12O36 | 14.531 | 28 | −919.65212 | −0.035 | 0.0133 |
| VASP | r2scan+rvv10 (spin) | 500 | Tl2Ag2Hg4Sb12O36 | 15.109 | 6 | −915.36467 |  | 1.5206 |
| VASP | r2scan+rvv10 | 600 | Tl2Ag2Hg4Sb12O36 | 14.527 | 19 | −919.65188 | 0.056 | 0.0092 |
| VASP | r2scan+rvv10 (spin) | 500 | Ag4Sb4O12 | 13.680 | 3 | −269.12953 |  | 0.0132 |
| VASP | r2scan+rvv10 | 600 | Ag4Sb4O12 | 13.515 | 3 | −269.21683 | −0.040 | 0.0044 |
| VASP | r2scan+rvv10 | 600 | Ag4Sb4O12 | 13.515 | 8 | −269.22074 | −0.008 | 0.0042 |
| VASP | r2scan+rvv10 | 600 | Ag4Sb4O12 | 13.515 | 8 | −269.22074 | 0.001 | 0.0036 |
| VASP | r2scan+rvv10 (spin) | 500 | Hg4Sb4O14 | 12.825 | 3 | −403.93279 |  | 0.0116 |
| VASP | r2scan+rvv10 | 600 | Hg4Sb4O14 | 12.697 | 3 | −403.98302 | −0.025 | 0.0071 |
| VASP | r2scan+rvv10 | 600 | Hg4Sb4O14 | 12.697 | 8 | −403.99378 | 0.045 | 0.0056 |
| VASP | r2scan+rvv10 | 600 | Hg4Sb4O14 | 12.697 | 8 | −403.99379 | 0.044 | 0.0058 |
| VASP | r2scan+rvv10 (spin) | 500 | Tl2Sb10O26 | 13.380 | 7 | −564.93449 |  | 0.0990 |
| VASP | r2scan+rvv10 | 600 | Tl2Sb10O26 | 13.241 | 5 | −564.98271 | 0.012 | 0.0131 |
| VASP | r2scan+rvv10 | 600 | Tl2Sb10O26 | 13.241 | 22 | −564.99756 | 0.046 | 0.0160 |
| VASP | r2scan+rvv10 (spin) | 500 | Tl2Sb2O6 | 18.069 | 8 | −204.62091 |  | 0.0560 |
| VASP | r2scan+rvv10 | 600 | Tl2Sb2O6 | 17.316 | 5 | −204.64824 | 0.068 | 0.0054 |
| VASP | r2scan+rvv10 | 600 | Tl2Sb2O6 | 17.316 | 35 | −204.64896 | 0.049 | 0.0064 |
| VASP | r2scan+rvv10 | 600 | Tl2Ag2Hg4Sb12O36 | 14.527 | 19 | −919.65189 | −0.003 | 0.0190 |
